# The study of self-trapping for PbSeO3: Ba3Sr2PbSe6O18

Its other runs
| Program | Run | Functional | Cutoff or basis | Atoms | k-mesh | Energy (eV) | Levels round the gap (eV) |
| --- | --- | --- | --- | --- | --- | --- | --- |
| VASP | supercell | pbesol | 300 eV | 60 | one point | −344.90553 | 2.676 2.684 6.103 6.106 |
| VASP | supercell | r2scan+rvv10 | 420 eV | 60 | one point | −1117.71204 | 3.136 3.150 7.139 7.142 |
| VASP | neutral supercell distorted for a carrier | pbesol | 300 eV | 60 | one point | −344.55532 | 2.647 3.127 6.066 6.074 |
| VASP | neutral supercell distorted for a carrier | pbesol | 300 eV | 60 | one point | −344.59702 | 2.643 3.061 6.059 6.074 |
| VASP | neutral supercell distorted for a carrier | pbesol | 300 eV | 60 | one point | −344.57863 | 2.644 3.074 6.065 6.079 |
| VASP | neutral supercell distorted for a carrier | pbesol | 300 eV | 60 | one point | −344.26620 | 2.780 3.000 5.992 6.051 |
| VASP | neutral supercell distorted for a carrier | pbesol | 300 eV | 60 | one point | −344.36279 | 2.740 3.038 6.008 6.035 |
| VASP | neutral supercell distorted for a carrier | pbesol | 300 eV | 60 | one point | −344.45583 | 2.647 3.141 6.012 6.063 |
| VASP | neutral supercell distorted for a carrier | r2scan+rvv10 | 420 eV | 60 | one point | −1117.34212 | 3.117 3.582 7.103 7.121 |
| VASP | neutral supercell distorted for a carrier | r2scan+rvv10 | 420 eV | 60 | one point | −1117.19011 | 3.115 3.767 7.027 7.088 |
| VASP | supercell | pbesol | 300 eV | 60 | one point | −344.89760 | 2.681 2.692 6.097 6.110 |
| VASP | supercell | pbesol | 300 eV | 60 | one point | −344.90437 | 2.678 2.686 6.103 6.109 |
| VASP | neutral supercell distorted for a carrier | pbesol | 300 eV | 60 | one point | −344.69533 | 2.719 2.788 6.038 6.099 |
| VASP | neutral supercell distorted for a carrier | pbesol | 300 eV | 60 | one point | −344.75454 | 2.648 2.846 6.057 6.082 |
